# Thermal conductivity of the lattice: KLuBr4, polymorph S4

The DFT runs are in VASP (r²SCAN+rVV10).

The nominal charges in KLuBr4 are K +1, Lu +3 and Br -1.

Thermal conductivity of the lattice of polymorph S4, from three-phonon and isotope scattering in the learned potential (phono3py, relaxation times, with the terms between branches)
| T (K) | Mean over directions (W/(m K)) | Share from coherence between branches |
| --- | --- | --- |
| 100 | 0.402 | 30% |
| 200 | 0.294 | 51% |
| 300 | 0.258 | 62% |
| 600 | 0.224 | 78% |
| 900 | 0.215 | 85% |

At 300 K, in W/(m K)
| Mean | Error bar | Along a | Along b | Along c | Mean with 30 nm grains |
| --- | --- | --- | --- | --- | --- |
| 0.26 | ±0.04 | 0.318 | 0.198 | 0.269 | 0.243 |

Sources of the error bar of S4, added in quadrature
| Source | Arithmetic | Change (W/(m K)) |
| --- | --- | --- |
| Mesh, carried on to an endless one | (0.258 − 0.241)/(∛(96/36) − 1) | 0.044 |
| Range of the constants | 0.240 − 0.241 | −0.001 |
| The potential against DFT, in the particle part | 0.097 × (1.00²/1.00^3.5 − 1) | 0.000 |
| The potential against DFT, in the coherence | 0.161 × (1/√1.00 − 1) | 0.000 |

Diffusivity κ/C and effusivity √(κC) of S4, from the mean conductivity and the harmonic heat capacity
| T (K) | κ (W/(m K)) | C (MJ/(m³ K)) | Diffusivity (mm²/s) | Effusivity (W √s/(m² K)) |
| --- | --- | --- | --- | --- |
| 100 | 0.402 | 1.02 | 0.395 | 640 |
| 300 | 0.258 | 1.21 | 0.214 | 560 |
| 600 | 0.224 | 1.23 | 0.182 | 530 |

The modes of S4 at 300 K, with medians weighted by the heat carried as particles
| Median frequency (THz) | Speed (km/s) | Lifetime (ps) | Mean free path (nm) |
| --- | --- | --- | --- |
| 0.5 | 0.88 | 4.0 | 3.4 |

Anharmonicity of S4
| T (K) | Width ÷ frequency, capped at 100%, mean by heat capacity | Heat capacity in overdamped modes | Anharmonic share of the rms force |
| --- | --- | --- | --- |
| 100 | 2.4% | 0.0% | 18% |
| 300 | 6.9% | 0.0% | 35% |
| 600 | 13.6% | 0.0% | 52% |

The potential's forces over r²SCAN+rVV10's, in a shaken cell of S4
| Part | Ratio | Rms miss |
| --- | --- | --- |
| Harmonic | 1.00 | 2% |
| Anharmonic | 1.00 | 2% |

Limits and warnings
The bar is the mean's alone, and covers the mesh and the range of the third-order constants, and the potential's difference from DFT. It doesn't cover the harmonic supercell's size, four-phonon scattering, the shift of frequencies with temperature or defects, which may matter more.
With the force constants interpolated between the supercell's own wave vectors, S4 has imaginary modes down to 0.19i THz, which are left out of any sum that meets them. At q = (0, −2/7, 1/7) in the conventional cell's reciprocal axes, interpolation gives 0.19i THz, and a supercell that holds that wave vector gives 0.19 THz. So that mode is an artefact of the interpolation.
In S4 52% of the rms force at 600 K isn't harmonic, so its values at that temperature and above are rough.
For K in S4 55% of the rms force isn't harmonic at 300 K, so that element's motion is rough from there.
No separate long-range electric term is added to the phonons, so the splitting of longitudinal from transverse optical modes is missing at Γ and rough near it.
The values are for a perfect crystal, and assume that the phase survives at each temperature.

Wall time and hardware
The test of anharmonicity, the third-order constants and phono3py's three runs, in the learned potential, for S4 (48 atoms in the cell): 1,439 s on one H100 and 20 CPU cores, both shared with up to five other calculations.
Three self-consistent points with forces in r²SCAN+rVV10 (VASP, without symmetry), for S4 (48 atoms in the cell): 35 min on 60 CPU cores.




Further known sources of error: the mesh of k-points or wave vectors.